# Charges and bonding: Na3LiGa2Cu3Ag3I12, polymorph S110

Calculated with VASP (r²SCAN+rVV10, r²SCAN and HSE06).

The nominal charges in Na3LiGa2Cu3Ag3I12 are Na +1, Li +1, Ga +1, Cu +1, Ag +1 and I -1.

Charges and bonding of Na3LiGa2Cu3Ag3I12 in polymorph S110
Structure: S110 (P1), 24 atoms
Method: Bader basins of the density in r²SCAN with rVV10, by critic2

Bader charges (e) and basin volumes (Å³), as each element's mean (± is the change with lighter settings and to HSE06, and at least 0.01)
Na: +0.86 ± 0.01, nominal charge +1, volume 10.1
Li: +0.91 ± 0.01, nominal charge +1, volume 4.5
Ga: +0.58 ± 0.05, nominal charge +1, volume 23.8
Cu: +0.37 ± 0.02, nominal charge +1, volume 16.8
Ag: +0.31 ± 0.01, nominal charge +1, volume 23.6, sites from +0.30 to +0.32
I: -0.56 ± 0.01, nominal charge -1, volume 45.2, sites from -0.87 to -0.34
Nominal charges are assumed with the formula, for every polymorph alike, and need not be this structure's oxidation states

Hirshfeld charges (e), as each element's mean
Na +0.16, Li +0.11, Ga +0.15, Cu +0.09, Ag +0.14, I -0.13

Least density on the line between neighbours (e/Å³), as a mean, with their mean distance and the ELF there
Cu–I: 0.36 at 2.61 Å, ELF 0.25
Ga–Ag: 0.32 at 2.62 Å, ELF 0.31
Ag–I: 0.27 at 2.91 Å, ELF 0.18
Ga–I: 0.17 at 3.18 Å, ELF 0.28
Na–I: 0.07 at 3.18 Å, ELF 0.03
Li–I: 0.05 at 3.06 Å, ELF 0.01

Range of the smooth density's electrostatic energy at the nuclei, among each element's sites (eV; not core levels: no exchange, correlation or one-centre terms)
Na 0.29, Li 0.00, Ga 0.49, Cu 0.28, Ag 0.62, I 1.18

Wall time and hardware
Rough PBE steps, only to start the orbitals (for the charges), in VASP at 600 eV, 24 atoms of S110 (P1), 10 k-points, 136 bands: 88 s on 16 CPU cores (AMD EPYC)
r²SCAN+rVV10, self-consistent (for the charges), in VASP at 600 eV, 24 atoms of S110 (P1), 10 k-points, 136 bands: 308 s on 16 CPU cores (AMD EPYC)
r²SCAN+rVV10, ELF of converged orbitals (for the charges), in VASP at 600 eV, 24 atoms of S110 (P1), 10 k-points, 136 bands: 5 s on 16 CPU cores (AMD EPYC)
Rough PBE steps, only to start the orbitals (for the charges' error bars), in VASP at 500 eV, 24 atoms of S110 (P1), 4 k-points, 136 bands: 44 s on 16 CPU cores (AMD EPYC)
r²SCAN, self-consistent (for the charges' error bars), in VASP at 500 eV, 24 atoms of S110 (P1), 4 k-points, 136 bands: 161 s on 16 CPU cores (AMD EPYC)
HSE06, self-consistent from converged r²SCAN orbitals (for the charges' error bars), in VASP at 500 eV, 24 atoms of S110 (P1), 4 k-points, 128 bands: 1056 s on 16 CPU cores (AMD EPYC)
Bader basins in critic2, 24 atoms of S110 (P1), grid 80×128×384: 8.7 s with 16 CPU threads (AMD EPYC)
Hirshfeld charges in critic2, 24 atoms of S110 (P1), grid 80×128×384: 13.4 s with 16 CPU threads (AMD EPYC)
